# More states and competing phases in DFT: Ca3Sc2Cr2S3F18

DFT here is VASP in r²SCAN+rVV10.

ScF3, as DFT relaxed it:
Pm-3m; a 4.020, b 4.020, c 4.020, α 90.0, β 90.0, γ 90.0
Sc 1a 0.000 0.000 0.000
F 3d 0.500 0.000 0.000
Sc has 6 F at 2.01 Å.

The relaxation of ScF3 on the coarser k-mesh, printed by the script:
step  energy/eV  volume/Å³  force/(eV/Å)  pressure/GPa  cycles
   1   -39.0897     65.407             0        -0.666       8
   2  -39.09026      64.97             0         0.003      13

VASP's OSZICAR for ScF3, on the final 6×6×6 k-mesh:
       N       E                     dE             d eps       ncg     rms          rms(c)
DAV:   1    -0.391117558429E+02   -0.39112E+02   -0.61079E-01  1632   0.141E+01    0.864E-01
DAV:   2    -0.390919111793E+02    0.19845E-01   -0.29354E-02  2064   0.333E+00    0.335E-01
DAV:   3    -0.390914328415E+02    0.47834E-03   -0.44104E-03  1808   0.729E-01    0.169E-01
DAV:   4    -0.390912915753E+02    0.14127E-03   -0.81112E-04  2288   0.373E-01    0.416E-02
DAV:   5    -0.390912138432E+02    0.77732E-04   -0.10430E-04  2256   0.118E-01    0.235E-02
DAV:   6    -0.390912141220E+02   -0.27888E-06   -0.15145E-05  2304   0.779E-02    0.347E-03
DAV:   7    -0.390912017815E+02    0.12341E-04   -0.58770E-07  1248   0.807E-03    0.146E-03
DAV:   8    -0.390911996661E+02    0.21154E-05   -0.19181E-07  1312   0.615E-03    0.175E-04
DAV:   9    -0.390911992867E+02    0.37937E-06   -0.67053E-08  1008   0.404E-03
   1 F= -.39091199E+02 E0= -.39091199E+02  d E =-.122971E-53

SF6, as DFT relaxed it:
C2/m; a 13.399, b 7.971, c 4.632, α 90.0, β 95.6, γ 90.0
S 4i 0.168 0.500 0.582
S 2a 0.000 0.000 0.000
F 8j 0.894 0.640 0.596
F 4i 0.430 0.500 0.708
F 8j 0.933 0.140 0.124
F 4i 0.753 0.500 0.649
F 4i 0.910 0.500 0.187
F 8j 0.770 0.360 0.240
S–F contacts of 1.57 Å.

The relaxation of SF6 on the coarser k-mesh, printed by the script:
step   energy/eV  volume/Å³  force/(eV/Å)  pressure/GPa  cycles
   1  -114.41064    303.645        0.0651          -1.1      10
   2  -114.44445    297.612         0.054        -1.033      11
   3  -114.50828    286.625        0.0392        -0.921      11
   4  -114.56949    275.612        0.0509        -0.688       9
   5  -114.63008    263.127        0.0737        -0.373      10
   6  -114.67117    250.395        0.0813         -0.02      10
   7  -114.67912    243.215        0.1132        -0.124      10
   8  -114.68309    245.788        0.0661        -0.151      12
   9  -114.68653    248.465        0.0898        -0.346       9
  10  -114.68922    248.106        0.0481        -0.149       9
  11  -114.69224    248.148        0.0629        -0.154       9
  12  -114.68823     247.06        0.1939        -0.422      11
  13   -114.6936    247.153        0.1292         0.372      10
  14  -114.69515    246.195        0.0147         0.048       9

VASP's OSZICAR for SF6, on the final 5×4×4 k-mesh:
       N       E                     dE             d eps       ncg     rms          rms(c)
DAV:   1    -0.114719597965E+03   -0.11472E+03   -0.36127E+00  7120   0.197E+01    0.154E+00
DAV:   2    -0.114694418176E+03    0.25180E-01   -0.21607E-01  7976   0.323E+00    0.116E+00
DAV:   3    -0.114696703909E+03   -0.22857E-02   -0.23003E-02  8624   0.825E-01    0.685E-01
DAV:   4    -0.114697777324E+03   -0.10734E-02   -0.35904E-03  8416   0.611E-01    0.142E-01
DAV:   5    -0.114697599206E+03    0.17812E-03   -0.59239E-04  8208   0.179E-01    0.339E-02
DAV:   6    -0.114697613324E+03   -0.14119E-04   -0.15463E-04  8536   0.856E-02    0.214E-02
DAV:   7    -0.114697621773E+03   -0.84489E-05   -0.27292E-06  4440   0.144E-02    0.940E-03
DAV:   8    -0.114697619728E+03    0.20454E-05   -0.14534E-06  3672   0.135E-02
   1 F= -.11469762E+03 E0= -.11469762E+03  d E =-.705905E-18

CrF3, as DFT relaxed it:
R-3c; a 4.829, b 4.829, c 13.289, α 90.0, β 90.0, γ 120.0
Cr 6b 0.000 0.000 0.000
F 18e 0.025 0.333 0.083
Cr has 6 F at 1.91 Å.

The relaxation of CrF3 on the coarser k-mesh, printed by the script:
step  energy/eV  volume/Å³  force/(eV/Å)  pressure/GPa  cycles
   1  -74.87166       92.6        0.0306        -1.884      17
   2  -74.88295     90.758         0.038        -1.148      14
   3  -74.88635     89.455        0.0017         0.095      12

VASP's OSZICAR for CrF3, on the final 7×6×5 k-mesh:
       N       E                     dE             d eps       ncg     rms          rms(c)
DAV:   1     0.160756521656E+04    0.16076E+04   -0.38498E+04 26792   0.232E+03
DAV:   2     0.158687818863E+03   -0.14489E+04   -0.13729E+04 29272   0.119E+03
DAV:   3    -0.947227864367E+02   -0.25341E+03   -0.23731E+03 39776   0.500E+02
DAV:   4    -0.112937552596E+03   -0.18215E+02   -0.17693E+02 39664   0.155E+02
DAV:   5    -0.113620374778E+03   -0.68282E+00   -0.66394E+00 38816   0.279E+01
DAV:   6    -0.113670516582E+03   -0.50142E-01   -0.49382E-01 39360   0.690E+00    0.252E+01
DAV:   7    -0.772682243605E+02    0.36402E+02   -0.21874E+01 33232   0.896E+01    0.154E+01
DAV:   8    -0.747028092217E+02    0.25654E+01   -0.19877E+01 40320   0.809E+01    0.112E+01
DAV:   9    -0.748043364366E+02   -0.10153E+00   -0.75939E-01 37416   0.205E+01    0.941E+00
DAV:  10    -0.748267570404E+02   -0.22421E-01   -0.11099E+00 32536   0.142E+01    0.304E+00
DAV:  11    -0.748766979433E+02   -0.49941E-01   -0.16317E-01 35000   0.837E+00    0.136E+00
DAV:  12    -0.748848064431E+02   -0.81085E-02   -0.25023E-02 38448   0.333E+00    0.428E-01
DAV:  13    -0.748861282950E+02   -0.13219E-02   -0.33031E-03 38344   0.158E+00    0.260E-01
DAV:  14    -0.748862405221E+02   -0.11223E-03   -0.99994E-04 39248   0.972E-01    0.469E-02
DAV:  15    -0.748862645996E+02   -0.24078E-04   -0.10221E-04 38224   0.129E-01    0.460E-02
DAV:  16    -0.748862665925E+02   -0.19929E-05   -0.12610E-05 25296   0.608E-02
   1 F= -.74886267E+02 E0= -.74886267E+02  d E =-.116060E-66  mag=     6.0000

Ca2ScF7, as DFT relaxed it:
P21/c; a 5.195, b 11.603, c 7.876, α 90.0, β 90.6, γ 90.0
Ca 4e 0.269 0.063 0.675
Ca 4e 0.266 0.721 0.554
Sc 4e 0.779 0.626 0.286
F 4e 0.714 0.645 0.539
F 4e 0.504 0.757 0.308
F 4e 0.311 0.542 0.704
F 4e 0.996 0.603 0.070
F 4e 0.999 0.724 0.796
F 4e 0.140 0.927 0.873
F 4e 0.508 0.604 0.084
Ca has 9 F at 2.32–2.53 Å; Sc has 7 F at 2.01–2.13 Å.

The relaxation of Ca2ScF7 on the coarser k-mesh, printed by the script:
step   energy/eV  volume/Å³  force/(eV/Å)  pressure/GPa  cycles
   1  -398.21363    482.815        0.0586        -1.434       8
   2  -398.25835    474.726        0.0143         -0.11      11

VASP's OSZICAR for Ca2ScF7, on the final 5×3×2 k-mesh:
       N       E                     dE             d eps       ncg     rms          rms(c)
DAV:   1    -0.398531885278E+03   -0.39853E+03   -0.83719E+00 11376   0.175E+01    0.346E+00
DAV:   2    -0.398265866117E+03    0.26602E+00   -0.11994E+00 11816   0.942E+00    0.163E+00
DAV:   3    -0.398263069437E+03    0.27967E-02   -0.20499E-01 12528   0.218E+00    0.158E+00
DAV:   4    -0.398272805239E+03   -0.97358E-02   -0.74630E-02 12096   0.188E+00    0.673E-01
DAV:   5    -0.398263197815E+03    0.96074E-02   -0.14588E-02 11840   0.825E-01    0.424E-01
DAV:   6    -0.398262160516E+03    0.10373E-02   -0.12215E-02 12344   0.554E-01    0.445E-02
DAV:   7    -0.398262236027E+03   -0.75510E-04   -0.59535E-04 11752   0.178E-01    0.336E-02
DAV:   8    -0.398262242750E+03   -0.67238E-05   -0.24475E-05  5680   0.427E-02
   1 F= -.39826224E+03 E0= -.39826224E+03  d E =-.151799E-33
